# Thermal expansion and heat capacity: Li4Fe2SnBr14, polymorph S72

The nominal charges in Li4Fe2SnBr14 are Li +1, Fe +3, Sn +4 and Br -1.

Thermal expansion and heat capacity of polymorph S72, from harmonic phonons in the learned potential
| At 300 K | Value | Error bar | The bar covers |
| --- | --- | --- | --- |
| Volume expansion, first order (10⁻⁶/K) | 99.5 | ±6.8 | supercell, mesh and strain; the two theories |
| Volume expansion, quasi-harmonic over volume (10⁻⁶/K) | 104.8 | ±8.9 | the two theories; the fit's range |
| Grüneisen parameter, αBV/Cv | 1.01 | ±0.07 | supercell, mesh and strain; the two theories |
| Cp (J/(K mol of atoms)) | 24.53 | ±0.11 | supercell, mesh and strain; the expansion's bar |
| Vibrational entropy (J/(K mol of atoms)) | 38.87 | ±0.07 | supercell, mesh and strain |
| Static bulk modulus (GPa) | 15.8 | ±0.1 | supercell, mesh and strain |
| Bulk modulus, quasi-harmonic over volume (GPa) | 13.0 | ±0.4 | the fit's range |
| Cp (J/(g K)) | 0.374 | ±0.002 | supercell, mesh and strain; the expansion's bar |
| Debye temperature of the hot limit, from the mean square frequency (K) | 303 | not calculated | nothing |

Linear expansion of S72 at 300 K, to first order (10⁻⁶/K)
| Run | Along a | Along b | Along c | Least principal value | Middle | Greatest |
| --- | --- | --- | --- | --- | --- | --- |
| Main | 40.2 | 27.6 | 31.6 | 26.8 | 31.8 | 40.9 |
| Repeated with other settings | 43.4 | 27.4 | 32.8 | 25.5 | 33.1 | 45.2 |

Against temperature
| T (K) | Volume expansion, first order (10⁻⁶/K) | Volume expansion, quasi-harmonic over volume (10⁻⁶/K) | Cp, first order (J/(g K)) | Bulk modulus, quasi-harmonic over volume (GPa) |
| --- | --- | --- | --- | --- |
| 100 | 78.1 | 80.2 | 0.268 | 14.6 |
| 200 | 95.0 | 99.0 | 0.349 | 13.8 |
| 300 | 99.5 | 104.8 | 0.374 | 13.0 |
| 400 | 101.3 | 107.1 | 0.387 | 12.3 |

Sources of the error bar on the first-order volume expansion of S72, added in quadrature
| Source | Arithmetic | Change (10⁻⁶/K) |
| --- | --- | --- |
| supercell, mesh and strain | 103.82 − 99.53 | 4.29 |
| the two theories | 104.80 − 99.53 | 5.27 |

Limits and warnings
No bar covers anharmonicity beyond the quasi-harmonic level or the functional's error.
The potential has no spins, so magnetic order, its heat capacity and its coupling to the lattice are left out.
In S72 46% of the rms force at 600 K isn't harmonic, so its values at that temperature and above are rough.
For Li in S72 47% of the rms force isn't harmonic at 300 K, so that element's motion is rough from there.
No separate long-range electric term is added to the phonons, so the splitting of longitudinal from transverse optical modes is missing at Γ and rough near it.
Values above room temperature assume that the phase survives.

Wall time and hardware
The relaxation and the phonons at rest, under strain and at each volume, with their tests, in the learned potential, for S72 (21 atoms in the cell): 15 s on one H100 and 20 CPU cores, both shared with up to five other calculations.


The route over volume fits a parabola to the phonons' free energy and entropy. On the same volumes, other polynomials give:
| T (K) | Fit | Volume expansion (10⁻⁶/K) | Bulk modulus (GPa) |
| --- | --- | --- | --- |
| 300 | Parabola, as above | 104.8 | 13.0 |
| 300 | Cubic | 95.8 | 14.1 |
| 300 | Quartic | 92.0 | 14.8 |
| 400 | Parabola, as above | 107.1 | 12.3 |
| 400 | Cubic | 88.0 | 14.5 |
| 400 | Quartic | 74.6 | 16.9 |
So these quasi-harmonic values hang on the fit's order, which no bar covers. The higher orders also follow the noise more, so they
  don't replace the parabola's.